# Phonons of SrGe in DFT: Sr5Ge2Cl2

Calculated with VASP (r²SCAN+rVV10) and phonopy.

## The displacements

| Run | Atom | Displacement (Å) | Energy above the undisplaced cell (meV) | Restoring force over displacement (eV/Å²) | Electronic steps |
| --- | --- | --- | --- | --- | --- |
| 1 | Sr 1 | −0.0143 0.0112 −0.0083 | 0.90 | 4.233 | 21 |
| 2 | Sr 1 | −0.0046 −0.0109 0.0161 | 0.92 | 4.271 | 18 |
| 3 | Ge 15 | −0.0143 0.0112 −0.0083 | 1.62 | 5.073 | 12 |
| 4 | Ge 15 | −0.0046 −0.0109 0.0161 | 0.75 | 5.773 | 26 |
| 5 | Sr 1 | 0.0143 −0.0112 0.0083 | 0.90 | 4.191 | 19 |
| 6 | Sr 1 | 0.0046 0.0109 −0.0161 | 0.84 | 4.144 | 25 |
| 7 | Ge 15 | 0.0143 −0.0112 0.0083 | 0.48 | 4.729 | 27 |
| 8 | Ge 15 | 0.0046 0.0109 −0.0161 | 1.65 | 5.817 | 15 |

## The run that the report quotes

```
DAV:  20    -0.482769881884E+03    0.19490E-04   -0.16088E-05  7184   0.132E-01    0.134E-01
DAV:  21    -0.482769863670E+03    0.18214E-04   -0.17171E-05  7760   0.156E-01    0.107E-01
DAV:  22    -0.482769853569E+03    0.10101E-04   -0.17109E-05  6336   0.104E-01    0.818E-02
DAV:  23    -0.482769857652E+03   -0.40825E-05   -0.98576E-06  7328   0.548E-02    0.747E-02
DAV:  24    -0.482769859624E+03   -0.19726E-05   -0.18695E-05  6640   0.255E-02    0.737E-02
DAV:  25    -0.482769860488E+03   -0.86396E-06   -0.32081E-06  6360   0.157E-02    0.772E-02
DAV:  26    -0.482769860589E+03   -0.10103E-06   -0.29581E-07  4256   0.330E-03
   1 F= -.48276986E+03 E0= -.48275110E+03  d E =-.375207E-01
```

```
  FREE ENERGIE OF THE ION-ELECTRON SYSTEM (eV)
  ---------------------------------------------------
  free  energy   TOTEN  =      -482.76986059 eV

  energy  without entropy=     -482.73233994  energy(sigma->0) =     -482.75110026
 POSITION                                       TOTAL-FORCE (eV/Angst)
 -----------------------------------------------------------------------------------
    -12.02549     -0.80828     -5.20438         0.020000      0.017225     -0.097554
     -7.21251     -0.79736      3.13229         0.003852     -0.049658     -0.006384
     -7.21251     -0.79736     -1.04410        -0.000583     -0.042563     -0.001722
     -9.61669     -6.45705      3.13229         0.005413     -0.043026     -0.005432
     -9.61669     -6.45705     -1.04410         0.008398     -0.038473     -0.001386
     -2.40417     -0.79736     -1.04410         0.005635     -0.038263      0.003870
    -12.02086     -0.79736     -1.04410         0.007374     -0.033727      0.004002
     -4.80835     -4.86232      5.22049        -0.003921      0.046269      0.006696
     -4.80835     -4.86232      1.04410        -0.006913      0.038374      0.011641
    -14.42503     -4.86232      1.04410        -0.004941      0.000475      0.033703
     -7.21252      0.79736      1.04410        -0.010156      0.035000      0.002873
     -7.21252      0.79736     -3.13229        -0.006373      0.044443      0.005781
     -9.61669     -4.86232      1.04410         0.000150      0.043008      0.001672
     -9.61669     -4.86232     -3.13229        -0.004536      0.046712      0.006159
     -4.80834      1.54726     -1.04410         0.002633     -0.002853      0.003010
     -7.21251     -4.11242      3.13229         0.001447      0.006923     -0.000084
     -7.21251     -4.11242     -1.04410         0.005239      0.003624     -0.002107
     -9.61669     -9.77210      3.13229         0.002476      0.006327      0.000443
     -9.61669      1.54726     -1.04410         0.002903      0.006456      0.000545
     -9.61669      1.54726     -5.22048        -0.004627      0.000923     -0.002013
    -12.02086     -4.11242     -1.04410         0.002128      0.006895     -0.001723
    -12.02086     -7.20694      1.04410        -0.010228     -0.003419      0.008356
     -4.80835     -1.54726      1.04410        -0.002298     -0.006623     -0.000142
     -7.21252     -7.20694      5.22048        -0.002551     -0.006270      0.001133
     -7.21252     -7.20694      1.04410        -0.015037     -0.014213      0.013461
     -7.21252      4.11242     -3.13229         0.001251     -0.004628      0.005713
     -9.61669     -1.54726      1.04410        -0.001656     -0.006762      0.000232
     -9.61669     -1.54726     -3.13229         0.004919     -0.012176      0.009258
 -----------------------------------------------------------------------------------
    total drift:                               -0.001733      0.002430      0.002964
```

## Frequencies at the wave vectors that the supercell holds, in THz

(0.286, 0.143, −0.429): 2.35 2.38 2.67 2.94 2.98 3.48 3.49 4.04 4.05 4.22 5.41 5.67

(0.143, −0.429, 0.286): 2.39 2.72 2.77 2.97 3.10 3.12 3.77 4.00 4.12 4.26 5.64 5.69

(−0.429, 0.286, 0.143): 2.56 2.60 3.08 3.11 3.40 3.49 3.59 3.89 4.07 4.11 5.40 5.45

Further known sources of error: the electrons' incomplete convergence.
